# HSE06 under pressure for S26: Li5H2NO2

Its self-consistent runs, the preliminary ones and those for corrections included. Energies and band edges depend on the cutoff and k-points, and different programs and functionals share no zero. A gap that is reported also takes in k-points off these meshes
| Program | Functional | Cutoff (eV) | Cell | Å³/atom | k-points | Energy (eV) | Band edges on its mesh (eV) | Pressure (GPa) | Largest force (eV/Å) |
| --- | --- | --- | --- | --- | --- | --- | --- | --- | --- |
| Our DFT code | r2scan+rvv10 | 500 | Li30O12N6H12 | 7.760 | 50 | −15521.79205 | 2.4335 6.4448 | −0.256 | 0.0010 |
| Our DFT code | r2scan+rvv10 | 500 | Li30O12N6H12 | 7.838 | 50 | −15521.75964 | 2.3590 6.3310 | −0.896 | 0.0013 |
| Our DFT code | r2scan+rvv10 | 500 | Li30O12N6H12 | 7.838 | 50 | −15521.76161 | 2.3528 6.3213 | −0.899 | 0.0006 |
| Our DFT code | r2scan+rvv10 | 500 | Li30O12N6H12 | 7.838 | 50 | −15521.77272 | 2.3710 6.2987 | −0.710 | 0.0017 |
| Our DFT code | r2scan+rvv10 | 500 | Li30O12N6H12 | 7.760 | 50 | −15521.78364 | 2.4313 6.4436 | −0.252 | 0.0019 |
| Our DFT code | r2scan+rvv10 | 500 | Li30O12N6H12 | 7.760 | 50 | −15521.78285 | 2.4317 6.4421 | −0.244 | 0.0011 |
| Our DFT code | r2scan+rvv10 | 500 | Li30O12N6H12 | 7.760 | 50 | −15521.77860 | 2.4147 6.4494 | −0.229 | 0.0016 |
| Our DFT code | r2scan+rvv10 | 500 | Li30O12N6H12 | 7.606 | 50 | −15521.77142 | 2.5785 6.7078 | 0.954 | 0.0014 |
| Our DFT code | r2scan+rvv10 | 500 | Li30O12N6H12 | 7.916 | 50 | −15521.74551 | 2.2905 6.1845 | −1.344 | 0.0011 |
| Our DFT code | hse06 | 500 | Li30O12N6H12 | 7.760 | 10 | −15491.70224 | 1.7053 6.7514 |  |  |
| Our DFT code | r2scan+rvv10 | 500 | Li30O12N6H12 | 7.606 | 13 | −15521.77148 | 2.5785 6.7078 |  |  |
| Our DFT code | r2scan+rvv10 | 500 | Li30O12N6H12 | 7.760 | 13 | −15521.79204 | 2.4335 6.4448 |  |  |
| Our DFT code | r2scan+rvv10 | 500 | Li30O12N6H12 | 7.916 | 13 | −15521.74549 | 2.2905 6.1845 |  |  |
| Our DFT code | hse06 | 500 | Li30O12N6H12 | 7.606 | 10 | −15491.65176 | 1.8344 7.0016 |  |  |
| Our DFT code | hse06 | 500 | Li30O12N6H12 | 7.760 | 10 | −15491.71332 | 1.6925 6.7370 |  |  |
| Our DFT code | hse06 | 500 | Li30O12N6H12 | 7.916 | 10 | −15491.70980 | 1.5527 6.4750 |  |  |
